# Excerpts of the magnetic runs: FrMnCl3 (part 3 of 4)

These runs are our DFT code's, and start from VASP's structure. Unless another functional is named they are based on r²SCAN, with a Hubbard U where the polymorph has one.

The nominal charges in FrMnCl3 are Fr +1, Mn +2 and Cl -1.

Our DFT code, HSE06, polymorph S20, the lowest order, run in supercell 100/020/001
Crystal: 30 atoms, lattice volume = 1036.038 Å³
Magnetization: 0.0000 μB (165.0000 up, 165.0000 down)
Absolute magnetization: 29.8089 μB (∫|ρ↑−ρ↓|, with the PAW one-centre terms)
E sigma→0 (E₀):  -131184.453901 eV

Our DFT code, HSE06, polymorph S20, a rival (udu in 100/010/001), run in supercell 100/020/001
Crystal: 30 atoms, lattice volume = 1036.038 Å³
Magnetization: 10.0000 μB (170.0000 up, 160.0000 down)
Absolute magnetization: 29.7640 μB (∫|ρ↑−ρ↓|, with the PAW one-centre terms)
E sigma→0 (E₀):  -131184.447143 eV

That rival above the lowest order, polymorph S20. It is the closest among the orders that fit one supercell with the lowest, kept their moments before the hybrid and differ from it in the fitted pairs' alignments. The hybrid's difference is rounded to a hundredth of a meV
functional  meV a primitive cell
r²SCAN+U    2.629
HSE06       3.380
other orders that lie below that rival in r²SCAN+U and weren't run in HSE06: 3, the nearest within 0.001 meV of the lowest



The lowest order after its own relaxation in r²SCAN+U+D4, polymorph S20. A supercell has its own k-mesh, so this energy doesn't compare with the primitive cell's
state         atoms  volume (Å³ an atom)  space group  E (eV)         gap (eV)  moments (μB)
lowest order  30     34.54                P1           -131328.82929  4.624     Mn +4.44,+4.38,-4.34,-4.44,-4.38,+4.34



Our DFT code, the lowest of the runs with spin–orbit coupling, polymorph S20. Fully relativistic potentials give this energy a zero of its own.
Magnetization: |M| = 0.0000 μB,  M = (+0.0000, +0.0000, -0.0000) μB
E sigma→0 (E₀):  -130802.954350 eV
--- Hubbard shell moments (per corrected site; Tr N in electrons; μ in μ_B) ---
  shell 0 (Mn): Tr N=5.2123  μ_S=(+3.5731, -3.1137, -0.3876)  μ_L=(+0.0018, -0.0019, -0.0004)  μ=(+3.5749, -3.1156, -0.3880)
  shell 1 (Mn): Tr N=5.2225  μ_S=(+3.5604, -3.1026, -0.3862)  μ_L=(+0.0021, -0.0019, -0.0000)  μ=(+3.5625, -3.1045, -0.3862)
  shell 2 (Mn): Tr N=5.2349  μ_S=(-3.5473, +3.0912, +0.3848)  μ_L=(-0.0015, +0.0012, +0.0004)  μ=(-3.5488, +3.0925, +0.3852)
  shell 3 (Mn): Tr N=5.2123  μ_S=(-3.5731, +3.1137, +0.3876)  μ_L=(-0.0018, +0.0019, +0.0004)  μ=(-3.5749, +3.1156, +0.3880)
  shell 4 (Mn): Tr N=5.2225  μ_S=(-3.5604, +3.1026, +0.3862)  μ_L=(-0.0021, +0.0019, +0.0000)  μ=(-3.5625, +3.1045, +0.3862)
  (the other shells' lines are left out)



Our DFT code, high-frequency dielectric tensor by linear response in HSE06, polymorph S20, and the hybrid's share of exact exchange
  2.505   -0.030   -0.013
 -0.030    2.552   -0.026
 -0.013   -0.026    2.549
3 / trace = 3 / 7.606 = 0.394
Our DFT code warned that the k-mesh looks too coarse for this response.

On the structure relaxed in r2SCAN+EpsX+D4, polymorph S20 (30 atoms, P1, 33.927 Å³ an atom). The gaps are between the points of a coarse k-mesh, and so are upper limits
method and order                E (eV)         gap (eV)  net moment (μB)  moments (μB)
r2SCAN+EpsX+D4, lowest order    -131295.90173  7.386     0.0              Mn +4.48,+4.43,-4.39,-4.48,-4.43,+4.39
r2SCAN+EpsX+D4, parallel spins  -131295.85107  7.178     30.0             Mn +4.49,+4.43,+4.40,+4.49,+4.43,+4.40
HSE06+D4, lowest order          -131190.48315  5.037     0.0              Mn +4.40,+4.34,-4.30,-4.40,-4.34,+4.30

The lowest order's own cell after that relaxation, and its moments over 0.3 μB, polymorph S20
a =  -8.4728   0.3562   0.6153  (Å; length 8.503)
b =  -3.3510  -2.9241  -8.0068  (Å; length 9.159)
c =   0.8171 -14.5886  -0.0430  (Å; length 14.612)
element  fractional position   moment (μB)
Mn       0.1361 0.7726 0.1965  +4.48
Mn       0.2445 0.6118 0.4503  +4.43
Mn       0.8935 0.0427 0.3124  -4.39
Mn       0.1361 0.7726 0.6965  -4.48
Mn       0.2445 0.6118 0.9504  -4.43
Mn       0.8935 0.0427 0.8124  +4.39

Starting structure, polymorph S24 (state S18), from a relaxation in r²SCAN+rVV10 that didn't meet its tolerances
atoms  volume (Å³ an atom)
15     32.349

Our DFT code, linear response in r²SCAN+U, polymorph S24, in a first state, with U in = Mn 4.0 eV, cell repeated 1×1×1
Crystal: 15 atoms, lattice volume = 485.241 Å³
Mn (atom 9 and its equivalents): n₀ = 5.2052, χ₀ = -0.0506 eV⁻¹, χ = -0.0443 eV⁻¹, U = 2.819 eV
Mn (atom 10 and its equivalents): n₀ = 5.2262, χ₀ = -0.0573 eV⁻¹, χ = -0.0486 eV⁻¹, U = 3.101 eV
Mn (atom 11 and its equivalents): n₀ = 5.2136, χ₀ = -0.0531 eV⁻¹, χ = -0.0460 eV⁻¹, U = 2.927 eV

Our DFT code, linear response in r²SCAN+U, polymorph S24, in the lowest state of the search below, with U in = Mn 2.95 eV, cell repeated 1×1×1
Crystal: 15 atoms, lattice volume = 485.241 Å³
Mn (atom 9 and its equivalents): n₀ = 5.2263, χ₀ = -0.0583 eV⁻¹, χ = -0.0497 eV⁻¹, U = 2.952 eV
Mn (atom 10 and its equivalents): n₀ = 5.2494, χ₀ = -0.0660 eV⁻¹, χ = -0.0544 eV⁻¹, U = 3.210 eV
Mn (atom 11 and its equivalents): n₀ = 5.2351, χ₀ = -0.0610 eV⁻¹, χ = -0.0515 eV⁻¹, U = 3.051 eV

U by element, polymorph S24. The U used comes from the state before the last search, as the mean over that element's sites, and the last column is how far it moves when recalculated in that search's lowest state
element  U used (eV)  from             change (eV)
Mn       2.95         linear response  0.12

Occupation-matrix control in r²SCAN+U, polymorph S24, Mn with 5 electrons: 5 of 5 starts converged (the shell has 1 high-spin filling), and the lowest 5 are listed
start                        above lowest (eV an ion)  gap (eV)  moments (μB)
↑ z2 xz yz x2-y2 xy, ↓ none  0.0000                    4.34      Mn |m| 4.30 to 4.39
↑ z2 xz yz xy, ↓ xy          1.3148                    2.73      Mn |m| 2.65 to 4.30
↑ z2 xz yz xy, ↓ xz          1.3148                    2.73      Mn |m| 2.65 to 4.30
↑ xz yz xy, ↓ xz xy          2.4633                    3.87      Mn |m| 0.85 to 0.91
↑ xz yz xy, ↓ yz xy          2.4684                    3.86      Mn |m| 0.87 to 0.90

Our DFT code, U-ramping in r²SCAN+U, polymorph S24 (some columns)
ramp step   1: up U = 0.0000 eV  F+E_penalty+E_count = -65664.43951847 eV  (n_scf = 20, accepted)
ramp step   2: up U = 0.2500 eV  F+E_penalty+E_count = -65664.31421156 eV  (n_scf = 11, accepted)
ramp step   3: up U = 0.5000 eV  F+E_penalty+E_count = -65664.19160888 eV  (n_scf = 11, accepted)
ramp step   4: up U = 1.0000 eV  F+E_penalty+E_count = -65663.95427962 eV  (n_scf = 12, accepted)
ramp step   5: up U = 1.5000 eV  F+E_penalty+E_count = -65663.72706857 eV  (n_scf = 12, accepted)
ramp step   6: up U = 2.2500 eV  F+E_penalty+E_count = -65663.40425254 eV  (n_scf = 12, accepted)
ramp step   7: up U = 2.9500 eV  F+E_penalty+E_count = -65663.12132200 eV  (n_scf = 12, accepted)

The routes to the ground state at that U, polymorph S24. Each is named for its start, which the run is free to leave. The fillings tried have the nominal charge's count of electrons, or one within an electron of it. Where none of them beat the state that the search began with, an element's lowest filling is that state's
route                          E (eV)        gap (eV)  moments (μB)
lowest of all                  -65663.15021  4.503     Mn -4.39,+4.30,+4.35
each element's lowest filling  -65663.12132  4.343     Mn +4.39,+4.30,+4.36
Our code's search              -65663.15021  4.503     Mn -4.39,+4.30,+4.35
U-ramping                      -65663.12132  4.343     Mn +4.39,+4.30,+4.36

The state that goes on, after relaxation of the cell and atoms in r²SCAN+U+D4, polymorph S24
state      atoms  volume (Å³ an atom)  space group  E (eV)       gap (eV)  moments (μB)
filling 1  15     34.62                P1           -65664.4058  4.363     Mn +4.44,+4.35,+4.39

The primitive cell to which the supercells and wavevectors below refer, and its spins, polymorph S24
a =   0.5043  -7.3338  -0.0381  (Å; length 7.351)
b =  -8.5432   0.2853  -0.5956  (Å; length 8.569)
c =   3.3127   3.0373  -8.0449  (Å; length 9.215)
element  fractional position   moment (μB)
Mn       0.2295 0.9657 0.8790  +4.44
Mn       0.4622 0.7216 0.6083  +4.35
Mn       0.7372 0.0723 0.0394  +4.39

Collinear spin orders in r²SCAN+U, polymorph S24: the lowest 14 of 32, each against parallel spins in its own supercell (rows of the matrix on the primitive cell)
supercell    spins   above parallel (meV a primitive cell)  gap (eV)
110/020/001  uddduu  -23.113                                4.61
200/010/001  ududud  -23.109                                4.62
101/011/002  ududud  -23.049                                4.62
101/010/002  uddduu  -23.028                                4.60
100/010/001  uud     -20.788                                4.49
100/020/001  uuuddd  -20.761                                4.57
100/011/002  uudddu  -20.725                                4.58
100/010/002  uuuddd  -20.720                                4.57
100/011/002  uddduu  -18.982                                4.61
100/010/002  ududud  -18.958                                4.59
100/020/001  ududud  -18.872                                4.59
100/010/001  udd     -18.868                                4.57
100/020/001  uddduu  -16.701                                4.58
100/010/001  udu     -16.687                                4.50

The order that is called the lowest from here on, polymorph S24
uddduu in 110/020/001

Heisenberg fit, E = −Σ J s·s′ over pairs of unit spins within 8.0 Å, polymorph S24: 32 orders, rms energy 15.953 meV, rms miss of an order that is left out 0.033 meV
pair   distance (Å)  pairs a cell  J (meV)  error (meV)
Mn–Mn  3.49–3.49     1             -2.551   0.004
Mn–Mn  3.72–3.72     1             -3.690   0.004
Mn–Mn  4.00–4.00     1             -4.544   0.004
Mn–Mn  4.38–4.38     1             -3.192   0.004
Mn–Mn  5.35–5.35     1             0.009    0.004
Mn–Mn  6.88–6.88     1             -0.004   0.004
Mn–Mn  7.35–7.35     3             -0.025   0.001
Mn–Mn  7.37–7.38     2             -0.008   0.003
Mn–Mn  7.40–7.40     1             -0.042   0.004
Mn–Mn  7.48–7.48     1             -0.001   0.004
Mn–Mn  7.78–7.79     2             -0.006   0.003
Mn–Mn  7.81–7.81     1             -0.001   0.004
Mn–Mn  7.86–7.86     1             0.006    0.004
Mn–Mn  7.89–7.89     1             -0.050   0.004

Our DFT code, HSE06, polymorph S24, the lowest order, run in supercell 110/020/001
Crystal: 30 atoms, lattice volume = 1038.589 Å³
Magnetization: 0.0000 μB (165.0000 up, 165.0000 down)
Absolute magnetization: 29.8082 μB (∫|ρ↑−ρ↓|, with the PAW one-centre terms)
E sigma→0 (E₀):  -131184.464350 eV

Our DFT code, HSE06, polymorph S24, a rival (uud in 100/010/001), run in supercell 110/020/001
Crystal: 30 atoms, lattice volume = 1038.589 Å³
Magnetization: 10.0000 μB (170.0000 up, 160.0000 down)
Absolute magnetization: 29.7633 μB (∫|ρ↑−ρ↓|, with the PAW one-centre terms)
E sigma→0 (E₀):  -131184.458323 eV

That rival above the lowest order, polymorph S24. It is the closest among the orders that fit one supercell with the lowest, kept their moments before the hybrid and differ from it in the fitted pairs' alignments. The hybrid's difference is rounded to a hundredth of a meV
functional  meV a primitive cell
r²SCAN+U    2.325
HSE06       3.010
other orders that lie below that rival in r²SCAN+U and weren't run in HSE06: 3, the nearest within 0.004 meV of the lowest



The lowest order after its own relaxation in r²SCAN+U+D4, polymorph S24. A supercell has its own k-mesh, so this energy doesn't compare with the primitive cell's
state         atoms  volume (Å³ an atom)  space group  E (eV)         gap (eV)  moments (μB)
lowest order  30     34.58                P1           -131328.86846  4.603     Mn +4.44,-4.34,-4.38,-4.44,+4.34,+4.38



Our DFT code, the lowest of the runs with spin–orbit coupling, polymorph S24. Fully relativistic potentials give this energy a zero of its own.
Magnetization: |M| = 0.0000 μB,  M = (+0.0000, +0.0000, -0.0000) μB
E sigma→0 (E₀):  -130802.994995 eV
--- Hubbard shell moments (per corrected site; Tr N in electrons; μ in μ_B) ---
  shell 0 (Mn): Tr N=5.2130  μ_S=(+3.6023, -3.0784, +0.3894)  μ_L=(+0.0018, -0.0019, +0.0004)  μ=(+3.6042, -3.0803, +0.3898)
  shell 1 (Mn): Tr N=5.2356  μ_S=(-3.5762, +3.0560, -0.3866)  μ_L=(-0.0016, +0.0012, -0.0004)  μ=(-3.5777, +3.0573, -0.3870)
  shell 2 (Mn): Tr N=5.2234  μ_S=(-3.5893, +3.0672, -0.3880)  μ_L=(-0.0021, +0.0019, -0.0000)  μ=(-3.5914, +3.0691, -0.3880)
  shell 3 (Mn): Tr N=5.2130  μ_S=(-3.6023, +3.0784, -0.3894)  μ_L=(-0.0018, +0.0019, -0.0004)  μ=(-3.6042, +3.0803, -0.3898)
  shell 4 (Mn): Tr N=5.2356  μ_S=(+3.5762, -3.0560, +0.3866)  μ_L=(+0.0016, -0.0012, +0.0004)  μ=(+3.5777, -3.0573, +0.3870)
  (the other shells' lines are left out)



Our DFT code, high-frequency dielectric tensor by linear response in HSE06, polymorph S24, and the hybrid's share of exact exchange
  2.503   -0.031    0.012
 -0.031    2.545    0.025
  0.012    0.025    2.544
3 / trace = 3 / 7.592 = 0.395
Our DFT code warned that the k-mesh looks too coarse for this response.

On the structure relaxed in r2SCAN+EpsX+D4, polymorph S24 (30 atoms, P1, 33.946 Å³ an atom). The gaps are between the points of a coarse k-mesh, and so are upper limits
method and order                E (eV)         gap (eV)  net moment (μB)  moments (μB)
r2SCAN+EpsX+D4, lowest order    -131295.81717  7.394     0.0              Mn +4.48,-4.39,-4.43,-4.48,+4.39,+4.43
r2SCAN+EpsX+D4, parallel spins  -131295.7671   7.196     30.0             Mn +4.49,+4.40,+4.43,+4.49,+4.40,+4.43
HSE06+D4, lowest order          -131190.48239  5.035     0.0              Mn +4.40,-4.30,-4.34,-4.40,+4.30,+4.34

The lowest order's own cell after that relaxation, and its moments over 0.3 μB, polymorph S24
a =   3.2999   3.0242  -7.9831  (Å; length 9.152)
b =  -4.7126  -3.9819  -8.6092  (Å; length 10.592)
c =  -8.9986   7.5521  -0.5603  (Å; length 11.761)
element  fractional position   moment (μB)
Mn       0.2818 0.5970 0.3677  +4.48
Mn       0.0170 0.5916 0.1301  -4.39
Mn       0.6345 0.4056 0.6674  -4.43
Mn       0.7817 0.0970 0.8677  -4.48
Mn       0.5170 0.0916 0.6301  +4.39
Mn       0.1345 0.9056 0.1674  +4.43

Starting structure, polymorph S3, as r²SCAN+rVV10 relaxed it
atoms  volume (Å³ an atom)
15     31.264

Our DFT code, linear response in r²SCAN+U, polymorph S3, in a first state, with U in = Mn 4.0 eV, cell repeated 1×1×1
Crystal: 15 atoms, lattice volume = 468.959 Å³
Mn (atom 9 and its equivalents): n₀ = 5.2309, χ₀ = -0.0589 eV⁻¹, χ = -0.0498 eV⁻¹, U = 3.097 eV
Mn (atom 10 and its equivalents): n₀ = 5.2166, χ₀ = -0.0547 eV⁻¹, χ = -0.0470 eV⁻¹, U = 2.998 eV
Mn (atom 11 and its equivalents): n₀ = 5.2122, χ₀ = -0.0537 eV⁻¹, χ = -0.0464 eV⁻¹, U = 2.958 eV

Our DFT code, linear response in r²SCAN+U, polymorph S3, in the lowest state of the search below, with U in = Mn 3.02 eV, cell repeated 1×1×1
Crystal: 15 atoms, lattice volume = 468.959 Å³
Mn (atom 9 and its equivalents): n₀ = 5.2526, χ₀ = -0.0672 eV⁻¹, χ = -0.0553 eV⁻¹, U = 3.202 eV
Mn (atom 10 and its equivalents): n₀ = 5.2369, χ₀ = -0.0623 eV⁻¹, χ = -0.0522 eV⁻¹, U = 3.110 eV
Mn (atom 11 and its equivalents): n₀ = 5.2323, χ₀ = -0.0613 eV⁻¹, χ = -0.0516 eV⁻¹, U = 3.072 eV

U by element, polymorph S3. The U used comes from the state before the last search, as the mean over that element's sites, and the last column is how far it moves when recalculated in that search's lowest state
element  U used (eV)  from             change (eV)
Mn       3.02         linear response  0.11

Occupation-matrix control in r²SCAN+U, polymorph S3, Mn with 5 electrons: 5 of 5 starts converged (the shell has 1 high-spin filling), and the lowest 5 are listed
start                        above lowest (eV an ion)  gap (eV)  moments (μB)
↑ z2 xz yz x2-y2 xy, ↓ none  0.0000                    3.16      Mn |m| 4.31 to 4.40
↑ z2 xz yz xy, ↓ yz          1.9278                    2.24      Mn |m| 2.67 to 2.70
↑ z2 xz yz xy, ↓ xy          2.3891                    1.34      Mn |m| 2.66 to 2.75
↑ xz yz xy, ↓ xz xy          2.3974                    2.89      Mn |m| 0.86 to 0.93
↑ xz yz xy, ↓ yz xy          2.3976                    2.88      Mn |m| 0.86 to 0.93

Our DFT code, U-ramping in r²SCAN+U, polymorph S3 (some columns)
ramp step   1: up U = 0.0000 eV  F+E_penalty+E_count = -65663.57846893 eV  (n_scf = 20, accepted)
ramp step   2: up U = 0.2500 eV  F+E_penalty+E_count = -65663.45091362 eV  (n_scf = 11, accepted)
ramp step   3: up U = 0.5000 eV  F+E_penalty+E_count = -65663.32608920 eV  (n_scf = 11, accepted)
ramp step   4: up U = 1.0000 eV  F+E_penalty+E_count = -65663.08440353 eV  (n_scf = 12, accepted)
ramp step   5: up U = 1.5000 eV  F+E_penalty+E_count = -65662.85296223 eV  (n_scf = 11, accepted)
ramp step   6: up U = 2.2500 eV  F+E_penalty+E_count = -65662.52405918 eV  (n_scf = 12, accepted)
ramp step   7: up U = 3.0000 eV  F+E_penalty+E_count = -65662.21581231 eV  (n_scf = 12, accepted)
ramp step   8: up U = 3.0200 eV  F+E_penalty+E_count = -65662.20786248 eV  (n_scf = 7, accepted)

The routes to the ground state at that U, polymorph S3. Each is named for its start, which the run is free to leave. The fillings tried have the nominal charge's count of electrons, or one within an electron of it. Where none of them beat the state that the search began with, an element's lowest filling is that state's
route                          E (eV)        gap (eV)  moments (μB)
lowest of all                  -65662.33767  3.585     Mn +4.30,+4.39,-4.38
each element's lowest filling  -65662.20786  3.158     Mn +4.31,+4.40,+4.40
Our code's search              -65662.33767  3.585     Mn +4.30,+4.39,-4.38
U-ramping                      -65662.20786  3.157     Mn +4.31,+4.40,+4.40

The state that goes on, after relaxation of the cell and atoms in r²SCAN+U+D4, polymorph S3
state      atoms  volume (Å³ an atom)  space group  E (eV)        gap (eV)  moments (μB)
filling 1  15     32.697               Pm           -65663.48543  3.278     Mn +4.35,+4.43,+4.43

The primitive cell to which the supercells and wavevectors below refer, and its spins, polymorph S3
a =  -0.1157  -7.2960   0.0206  (Å; length 7.297)
b =  -7.2938   0.1115   0.0153  (Å; length 7.295)
c =  -1.2615  -0.0133  -9.2112  (Å; length 9.297)
element  fractional position   moment (μB)
Mn       0.4993 0.4733 0.1068  +4.35
Mn       0.4998 0.7676 0.8195  +4.43
Mn       0.4994 0.3421 0.7953  +4.43

Collinear spin orders in r²SCAN+U, polymorph S3: the lowest 14 of 28, each against parallel spins in its own supercell (rows of the matrix on the primitive cell)
supercell    spins   above parallel (meV a primitive cell)  gap (eV)
101/010/002  ududud  -99.207                                3.71
200/010/001  uudddu  -99.121                                3.70
100/010/002  ududud  -99.077                                3.68
100/010/001  uud     -98.987                                3.66
110/020/001  uddduu  -97.936                                3.64
101/011/002  uuuddd  -97.838                                3.65
100/020/001  uddduu  -97.789                                3.63
100/011/002  uuuddd  -97.733                                3.63
101/010/002  uudddu  -95.335                                3.71
100/010/001  udu     -95.282                                3.66
100/010/002  uudddu  -95.199                                3.69
110/020/001  uudddu  -88.555                                3.68
101/011/002  ududud  -88.535                                3.68
100/020/001  uudddu  -88.409                                3.67

The order that is called the lowest from here on, polymorph S3
ududud in 101/010/002

Heisenberg fit, E = −Σ J s·s′ over pairs of unit spins within 8.0 Å, polymorph S3: 28 orders, rms energy 81.931 meV, rms miss of an order that is left out 0.062 meV
pair   distance (Å)  pairs a cell  J (meV)  error (meV)
Mn–Mn  3.14–3.14     1             -21.446  0.015
Mn–Mn  3.17–3.17     1             -22.560  0.015
Mn–Mn  3.20–3.20     1             -20.705  0.015
Mn–Mn  4.17–4.17     1             -5.409   0.015
Mn–Mn  6.11–6.11     1             0.007    0.015
Mn–Mn  6.34–6.34     1             -0.021   0.015
Mn–Mn  6.61–6.61     1             -0.024   0.015
Mn–Mn  7.23–7.23     1             -0.044   0.015
Mn–Mn  7.29–7.30     6             -0.036   0.003
Mn–Mn  7.83–7.83     1             -0.028   0.015
Mn–Mn  7.94–7.96     4             -0.007   0.005
Mn–Mn  7.96–7.97     2             -0.006   0.008

Our DFT code, HSE06, polymorph S3, the lowest order, run in supercell 101/010/002
Crystal: 30 atoms, lattice volume = 980.897 Å³
Magnetization: 0.0000 μB (165.0000 up, 165.0000 down)
Absolute magnetization: 29.3712 μB (∫|ρ↑−ρ↓|, with the PAW one-centre terms)
E sigma→0 (E₀):  -131182.546248 eV

Our DFT code, HSE06, polymorph S3, a rival (uud in 100/010/001), run in supercell 101/010/002
Crystal: 30 atoms, lattice volume = 980.897 Å³
Magnetization: 10.0000 μB (170.0000 up, 160.0000 down)
Absolute magnetization: 29.3855 μB (∫|ρ↑−ρ↓|, with the PAW one-centre terms)
E sigma→0 (E₀):  -131182.545883 eV

That rival above the lowest order, polymorph S3. It is the closest among the orders that fit one supercell with the lowest, kept their moments before the hybrid and differ from it in the fitted pairs' alignments. The hybrid's difference is rounded to a hundredth of a meV
functional  meV a primitive cell
r²SCAN+U    0.220
HSE06       0.180
other orders that lie below that rival in r²SCAN+U and weren't run in HSE06: 2, the nearest within 0.086 meV of the lowest

Classical Monte Carlo on the fitted couplings, without anisotropy, polymorph S3. The order parameter m is the root of the spins' share in their strongest wavevector, and the other columns are the largest cell's. χ is from the net moment's mean square with nothing subtracted, so in a cell with a net moment it grows with the cell
T (K)  m, 432 spins  m, 1152 spins  m, 4320 spins  C (k_B a spin)  χ (μB/T a spin)  net moment / saturation  wavevector
2      0.253         0.221          0.105          0.72            0.0241           0.001                    0.5 0 0.4
4.75   0.232         0.154          0.085          0.92            0.0222           0.002                    0.417 0.083 0.3
5.87   0.228         0.146          0.086          0.89            0.0227           0.002                    0.5 0 0.3

Peaks in that Monte Carlo, polymorph S3
spins  peak of m's variance (K)  maximum of smoothed C (K)  its height (k_B a spin)
432    3.14                      2                          0.87
1152   4.21                      7.26                       0.95
4320   2.87                      3.84                       0.92
peak of m's variance for 8 sets of couplings drawn from the fit's errors, each cooled through half as many temperatures, 432 spins (K): 4.44, 4.43, 5.87, 4.71, 5.82, 5.91, 4.44, 4.49
their standard deviation (K): 0.71
m at the lowest temperature (2 K), from the smallest cell to the largest: 0.253, 0.221, 0.105
the largest cell's strongest wavevector at the 1 temperatures below the peak: 0.5 0 0.4 at 1
its highest m there: 0.105, too low to establish an order with one wavevector

The lowest order after its own relaxation in r²SCAN+U+D4, polymorph S3. A supercell has its own k-mesh, so this energy doesn't compare with the primitive cell's
state         atoms  volume (Å³ an atom)  space group  E (eV)         gap (eV)  moments (μB)
lowest order  30     32.512               Pm           -131327.20782  3.62      Mn +4.34,-4.41,+4.40,-4.34,+4.41,-4.40



Our DFT code, the lowest of the runs with spin–orbit coupling, polymorph S3. Fully relativistic potentials give this energy a zero of its own.
Magnetization: |M| = 0.0000 μB,  M = (-0.0000, -0.0000, +0.0000) μB
E sigma→0 (E₀):  -130801.210026 eV
--- Hubbard shell moments (per corrected site; Tr N in electrons; μ in μ_B) ---
  shell 0 (Mn): Tr N=5.2434  μ_S=(+0.0711, +4.7076, -0.0132)  μ_L=(+0.0000, +0.0029, -0.0000)  μ=(+0.0711, +4.7104, -0.0132)
  shell 1 (Mn): Tr N=5.2326  μ_S=(-0.0713, -4.7224, +0.0132)  μ_L=(-0.0000, -0.0025, +0.0000)  μ=(-0.0714, -4.7249, +0.0132)
  shell 2 (Mn): Tr N=5.2323  μ_S=(+0.0712, +4.7155, -0.0132)  μ_L=(+0.0000, +0.0024, -0.0000)  μ=(+0.0712, +4.7179, -0.0132)
  shell 3 (Mn): Tr N=5.2434  μ_S=(-0.0711, -4.7076, +0.0132)  μ_L=(-0.0000, -0.0029, +0.0000)  μ=(-0.0711, -4.7104, +0.0132)
  shell 4 (Mn): Tr N=5.2326  μ_S=(+0.0713, +4.7224, -0.0132)  μ_L=(+0.0000, +0.0025, -0.0000)  μ=(+0.0714, +4.7249, -0.0132)
  (the other shells' lines are left out)



Our DFT code, high-frequency dielectric tensor by linear response in HSE06, polymorph S3, and the hybrid's share of exact exchange
  2.694   -0.002    0.011
 -0.002    2.591    0.000
  0.011    0.000    2.682
3 / trace = 3 / 7.967 = 0.377
Our DFT code warned that the k-mesh looks too coarse for this response.

On the structure relaxed in r2SCAN+EpsX+D4, polymorph S3 (30 atoms, Pm, 32.026 Å³ an atom). The gaps are between the points of a coarse k-mesh, and so are upper limits
method and order                E (eV)         gap (eV)  net moment (μB)  moments (μB)
r2SCAN+EpsX+D4, lowest order    -131295.59196  6.657     0.0              Mn +4.38,-4.45,+4.44,-4.38,+4.45,-4.44
r2SCAN+EpsX+D4, parallel spins  -131295.3662   6.143     30.0             Mn +4.39,+4.46,+4.46,+4.39,+4.46,+4.46
HSE06+D4, lowest order          -131188.92448  4.287     0.0              Mn +4.29,-4.36,+4.35,-4.29,+4.36,-4.35

The lowest order's own cell after that relaxation, and its moments over 0.3 μB, polymorph S3
a =  -7.2228   0.1108   0.0264  (Å; length 7.224)
b =  -1.1203   7.2468  -9.1759  (Å; length 11.746)
c =  -1.3498  -7.2722  -9.1337  (Å; length 11.753)
element  fractional position   moment (μB)
Mn       0.4734 0.8029 0.3022  +4.38
Mn       0.7664 0.1594 0.6591  -4.45
Mn       0.3437 0.1492 0.6486  +4.44
Mn       0.4734 0.3029 0.8022  -4.38
Mn       0.7664 0.6594 0.1591  +4.45
Mn       0.3437 0.6492 0.1486  -4.44

Starting structure, polymorph S33 (state S152), as r²SCAN+rVV10 relaxed it
atoms  volume (Å³ an atom)
20     30.933

Our DFT code, linear response in r²SCAN+U, polymorph S33, in a first state, with U in = Mn 4.0 eV, cell repeated 1×1×1
Crystal: 20 atoms, lattice volume = 618.657 Å³
Mn (atom 12 and its equivalents): n₀ = 5.2268, χ₀ = -0.0584 eV⁻¹, χ = -0.0494 eV⁻¹, U = 3.118 eV
Mn (atom 13 and its equivalents): n₀ = 5.2271, χ₀ = -0.0584 eV⁻¹, χ = -0.0494 eV⁻¹, U = 3.120 eV
Mn (atom 14 and its equivalents): n₀ = 5.2268, χ₀ = -0.0584 eV⁻¹, χ = -0.0494 eV⁻¹, U = 3.118 eV
Mn (atom 15 and its equivalents): n₀ = 5.2266, χ₀ = -0.0584 eV⁻¹, χ = -0.0494 eV⁻¹, U = 3.117 eV

Our DFT code, linear response in r²SCAN+U, polymorph S33, in the lowest state of the search below, with U in = Mn 3.12 eV, cell repeated 1×1×1
Crystal: 20 atoms, lattice volume = 618.657 Å³
Mn (atom 12 and its equivalents): n₀ = 5.2459, χ₀ = -0.0657 eV⁻¹, χ = -0.0543 eV⁻¹, U = 3.210 eV
Mn (atom 13 and its equivalents): n₀ = 5.2462, χ₀ = -0.0658 eV⁻¹, χ = -0.0543 eV⁻¹, U = 3.211 eV
Mn (atom 14 and its equivalents): n₀ = 5.2459, χ₀ = -0.0657 eV⁻¹, χ = -0.0543 eV⁻¹, U = 3.210 eV
Mn (atom 15 and its equivalents): n₀ = 5.2457, χ₀ = -0.0657 eV⁻¹, χ = -0.0543 eV⁻¹, U = 3.209 eV

U by element, polymorph S33. The U used comes from the state before the last search, as the mean over that element's sites, and the last column is how far it moves when recalculated in that search's lowest state
element  U used (eV)  from             change (eV)
Mn       3.12         linear response  0.09

Occupation-matrix control in r²SCAN+U, polymorph S33, Mn with 5 electrons: 5 of 5 starts converged (the shell has 1 high-spin filling), and the lowest 5 are listed
start                        above lowest (eV an ion)  gap (eV)  moments (μB)
↑ z2 xz yz x2-y2 xy, ↓ none  0.0000                    4.54      Mn |m| 4.29 to 4.29
↑ z2 xz yz x2-y2, ↓ z2       0.0000                    4.54      Mn |m| 4.29 to 4.29
↑ z2 xz x2-y2, ↓ z2 x2-y2    2.5053                    3.70      Mn |m| 0.85 to 0.85
↑ z2 yz x2-y2, ↓ z2 x2-y2    2.5054                    3.70      Mn |m| 0.85 to 0.85
↑ z2 xz yz x2-y2, ↓ x2-y2    2.7569                    0.83      Mn |m| 2.65 to 2.65

Our DFT code, U-ramping in r²SCAN+U, polymorph S33 (some columns)
ramp step   1: up U = 0.0000 eV  F+E_penalty+E_count = -87552.79542663 eV  (n_scf = 19, accepted)
ramp step   2: up U = 0.2500 eV  F+E_penalty+E_count = -87552.61335571 eV  (n_scf = 11, accepted)
ramp step   3: up U = 0.5000 eV  F+E_penalty+E_count = -87552.43524759 eV  (n_scf = 11, accepted)
ramp step   4: up U = 1.0000 eV  F+E_penalty+E_count = -87552.09056627 eV  (n_scf = 12, accepted)
ramp step   5: up U = 1.5000 eV  F+E_penalty+E_count = -87551.76069349 eV  (n_scf = 12, accepted)
ramp step   6: up U = 2.2500 eV  F+E_penalty+E_count = -87551.29220647 eV  (n_scf = 12, accepted)
ramp step   7: up U = 3.0000 eV  F+E_penalty+E_count = -87550.85341296 eV  (n_scf = 12, accepted)
ramp step   8: up U = 3.1200 eV  F+E_penalty+E_count = -87550.78582443 eV  (n_scf = 9, accepted)

The routes to the ground state at that U, polymorph S33. Each is named for its start, which the run is free to leave. The fillings tried have the nominal charge's count of electrons, or one within an electron of it. Where none of them beat the state that the search began with, an element's lowest filling is that state's
route                          E (eV)        gap (eV)  moments (μB)
lowest of all                  -87550.85487  4.856     Mn +4.29,-4.29,-4.29,+4.29
each element's lowest filling  -87550.78582  4.545     Mn +4.29,+4.29,+4.29,+4.29
Our code's search              -87550.85487  4.856     Mn +4.29,-4.29,-4.29,+4.29
U-ramping                      -87550.78582  4.545     Mn +4.29,+4.29,+4.29,+4.29
